# The study of a defect in HSE06 for F1-1: BaCaPb4Br2O5

Its self-consistent runs, the preliminary ones and those for corrections included. Energies and band edges depend on the cutoff and k-points, and different programs and functionals share no zero. A gap that is reported also takes in k-points off these meshes
| Program | Functional | Cutoff (eV) | Cell | Å³/atom | k-points | Energy (eV) | Band edges on its mesh (eV) | Pressure (GPa) | Largest force (eV/Å) |
| --- | --- | --- | --- | --- | --- | --- | --- | --- | --- |
| Our DFT code | r2scan+rvv10 | 500 | Ba4Ca4Pb16O20Br8 | 23.042 | 6 | −255554.75011 | 6.2523 9.1612 | −0.263 | 0.0553 |
| Our DFT code | r2scan+rvv10 | 500 | Ba4Ca4Pb16O20Br8 | 22.805 | 6 | −255554.76416 | 6.3856 9.2982 | −0.001 | 0.0009 |
| Our DFT code | r2scan+rvv10 | 500 | Ba4Ca4Pb16O20Br8 | 22.805 | 15 | −255554.76477 | 6.3758 9.3050 | −0.001 | 0.0009 |
| Our DFT code | r2scan (the frozen core as stored) | 500 | Ba4Ca4Pb16O20Br8 | 22.805 | 6 | −255635.43848 | 6.4085 9.3590 | 1.013 | 0.0235 |
| Our DFT code | r2scan (the frozen core as stored) | 500 | Ba4Ca4Pb16O20Br8 | 22.805 | 15 | −255635.43905 | 6.3985 9.3649 | 1.013 | 0.0235 |
| Our DFT code | r2scan (the frozen core as stored) | 500 | Ba4Ca4Pb16O20Br8 | 22.805 | 15 | −255635.43905 | 6.3985 9.3649 |  |  |
| Our DFT code | hse06 (the frozen core as stored) | 500 | Ba4Ca4Pb16O20Br8 | 22.805 | 3 | −255307.74500 | 6.0625 9.6134 |  |  |
| Our DFT code | r2scan (the frozen core as stored) | 500 | Ba4Ca4Pb16O20Br8 | 22.805 | 9 | −255635.43881 | 6.3986 9.3649 | 1.013 | 0.0235 |
| VASP | r2scan | 420 | Ba4Ca4Pb16O20Br8 | 22.805 | 9 | −1354.70613 |  | 0.613 | 0.1057 |
| VASP | r2scan+rvv10 | 420 | Ba4Ca4Pb16O20Br8 | 22.805 | 9 | −1341.17231 |  | −0.266 | 0.1258 |
| Our DFT code | r2scan | 500 | Ba4Ca4Pb16O20Br8 | 22.805 | 6 | −255635.53277 | 6.4083 9.3583 | 1.006 | 0.0276 |
| Our DFT code | r2scan | 500 | Ba4Ca4Pb16O20Br8 | 22.805 | 15 | −255635.53335 | 6.3984 9.3642 | 1.006 | 0.0276 |
| Our DFT code | r2scan | 500 | Ba4Ca4Pb16O20Br8 | 22.805 | 6 | −255635.53277 | 6.4083 9.3583 |  |  |
| Our DFT code | r2scan | 500 | Ba4Ca4Pb16O20Br8 | 22.805 | 8 | −255635.53304 | 6.3946 9.3661 |  |  |

Its other runs
| Program | Run | Functional | Cutoff or basis | Atoms | k-mesh | Charge | Energy (eV) | Levels round the gap (eV) |
| --- | --- | --- | --- | --- | --- | --- | --- | --- |
| VASP | supercell | pbesol | 300 eV | 104 | one point |  | −572.26263 | 2.025 2.033 4.626 4.629 |
| VASP | supercell | pbesol | 300 eV | 103 | one point | +1 | −571.36029 | 1.946 1.966 3.853 4.524 |
| VASP | supercell | pbesol | 300 eV | 103 | one point | -1 | −563.56554 | 1.957 3.904 4.487 4.523 |
| VASP | supercell | pbesol | 300 eV | 103 | one point | -1 | −563.56797 | 1.956 3.891 4.482 4.517 |
| VASP | supercell | pbesol | 300 eV | 103 | one point |  | −567.60627 | 1.956 3.698 4.495 4.547; 1.915 1.964 4.194 4.531 |
| VASP | supercell | pbesol | 300 eV | 103 | one point |  | −567.60353 | 1.955 3.685 4.498 4.541; 1.913 1.963 4.187 4.526 |
| VASP | supercell | pbesol | 300 eV | 103 | one point |  | −567.60667 | 1.958 3.706 4.498 4.549; 1.913 1.965 4.202 4.533 |
| VASP | supercell | r2scan+rvv10 | 420 eV | 104 | one point |  | −2682.32439 | 2.688 2.692 5.736 5.788 |
| VASP | supercell | r2scan+rvv10 | 420 eV | 103 | one point | +1 | −2670.64155 | 2.607 2.625 4.758 5.618 |
| VASP | supercell | r2scan+rvv10 | 420 eV | 103 | one point | -1 | −2661.06636 | 2.626 4.804 5.582 5.623 |
| VASP | supercell | r2scan+rvv10 | 420 eV | 103 | one point |  | −2666.12992 | 2.620 4.402 5.601 5.648; 2.578 2.630 5.253 5.642 |
| VASP | supercell | pbesol | 300 eV | 104 | one point |  | −572.25944 | 2.027 2.031 4.620 4.621 |
| VASP | supercell | hse06 | 420 eV | 103 | one point | +1 | −650.08184 | 2.271 2.291 5.005 5.815 |
| VASP | supercell | hse06 | 420 eV | 104 | one point |  | −650.58668 | 2.347 2.354 5.919 5.977 |
| VASP | supercell | hse06 | 420 eV | 103 | one point |  | −645.42970 | 2.282 4.312 5.773 5.833; 2.236 2.294 5.450 5.828 |
| VASP | supercell | hse06 | 420 eV | 103 | one point | -1 | −640.26795 | 2.284 4.733 5.754 5.807 |
